# Thermoelectric transport: Rb3Sb5Br28, polymorph S2

The nominal charges in Rb3Sb5Br28 are Rb +1, Sb +5 and Br -1.

Seebeck coefficient from the bands alone at 300 K, by net doping, for S2 with a gap of 2.28 eV, in μV/K (VASP, r²SCAN without spin–orbit coupling; BoltzTraP2; ± is the largest change with a tenth of the k-points left out)
| State | Carriers | 10¹⁸ per cm³ | 10¹⁹ | 10²⁰ | 10¹⁹, with the rate following the density of states |
| --- | --- | --- | --- | --- | --- |
| S2 | holes (too heavy for band transport) | +646 | +448 ± 1 | +250 | +420 |
| S2 | electrons | −550 | −352 ± 2 | −159 | −320 |

No power factor or zT
Neither is given for holes and electrons, since their scattering wasn't calculated.
